# A search for the first reaction for S2: K3TaNbRuO9

Its self-consistent runs, the preliminary ones and those for corrections included. Energies and band edges depend on the cutoff and k-points, and different programs and functionals share no zero
| Program | Functional | Cutoff (eV) | Cell | Å³/atom | k-points | Energy (eV) | Pressure (GPa) | Largest force (eV/Å) |
| --- | --- | --- | --- | --- | --- | --- | --- | --- |
| VASP | r2scan+rvv10 (spin) | 500 | K1Nb1O3 | 13.095 | 16 | −65.56003 |  | 0.2388 |
| VASP | r2scan+rvv10 | 600 | K1Nb1O3 | 12.877 | 12 | −65.57891 | 0.092 | 0.0191 |
| VASP | r2scan+rvv10 | 600 | K1Nb1O3 | 12.877 | 58 | −65.58123 | 0.087 | 0.0522 |
| VASP | r2scan+rvv10 (spin) | 500 | K4Ru4O12 | 12.959 | 8 | −230.00231 |  | 1.0168 |
| VASP | r2scan+rvv10 | 600 | K4Ru4O12 | 12.900 | 8 | −230.11108 | −0.011 | 0.0075 |
| VASP | r2scan+rvv10 | 600 | K4Ru4O12 | 12.900 | 21 | −230.07662 | 0.029 | 0.0884 |
| VASP | r2scan+rvv10 (spin) | 500 | K4Ru4O12 | 12.900 | 10 | −229.99069 |  | 0.1852 |
| VASP | r2scan+rvv10 | 500 | K4Ru4O12 | 12.900 | 10 | −229.99069 |  | 0.1873 |
| VASP | r2scan+rvv10 (spin) | 500 | K4Ru4O12 | 12.900 | 10 | −230.72428 |  | 1.0348 |
| VASP | r2scan+rvv10 (spin) | 500 | K4Ru4O12 | 12.900 | 10 | −230.32019 |  | 1.1472 |
| VASP | r2scan+rvv10 (spin) | 500 | K4Ru4O12 | 12.900 | 10 | −229.99069 |  | 0.1865 |
| VASP | r2scan+rvv10 (spin) | 500 | K8Ru8O24 | 12.900 | 16 | −460.47542 |  | 1.5211 |
| VASP | r2scan+rvv10 | 500 | K4Ru4O12 | 12.900 | 14 | −230.01980 |  | 0.0838 |
| VASP | r2scan+rvv10 (spin) | 500 | K8Ru8O24 | 12.900 | 16 | −460.03873 |  | 0.0813 |
| VASP | r2scan+rvv10 (spin) | 600 | K4Ru4O12 | 12.961 | 8 | −230.53245 | −0.061 | 0.0338 |
| VASP | r2scan+rvv10 (spin) | 600 | K4Ru4O12 | 12.995 | 6 | −230.86012 | −0.007 | 0.0162 |
| VASP | r2scan+rvv10 (spin) | 600 | K8Ru8O24 | 13.038 | 6 | −460.95816 | 0.028 | 0.0076 |
| VASP | r2scan+rvv10 (spin) | 500 | K1Ta1O3 | 12.738 | 10 | −91.10489 |  | 0.0000 |
| VASP | r2scan+rvv10 | 600 | K1Ta1O3 | 12.627 | 8 | −91.10720 | 0.061 | 0.0000 |
| VASP | r2scan+rvv10 | 600 | K1Ta1O3 | 12.627 | 28 | −91.11709 | 0.030 | 0.0000 |
| VASP | r2scan+rvv10 | 600 | O1H2 | 650.000 | 1 | −15.06426 | −0.002 | 0.0012 |
| VASP | r2scan+rvv10 | 600 | O1H2 | 650.000 | 1 | −15.06427 | −0.002 | 0.0012 |
| VASP | r2scan+rvv10 (spin) | 500 | H24O12 | 7.553 | 6 | −189.25167 |  | 0.1471 |
| VASP | r2scan+rvv10 | 600 | H24O12 | 7.623 | 6 | −189.36404 | 0.038 | 0.0119 |
| VASP | r2scan+rvv10 | 600 | H24O12 | 7.623 | 16 | −189.36406 | −0.232 | 0.0119 |
| VASP | r2scan+rvv10 (spin) | 500 | H24O12 | 7.799 | 6 | −189.14530 |  | 0.1302 |
| VASP | r2scan+rvv10 | 600 | H24O12 | 7.701 | 6 | −189.29033 | 0.054 | 0.0072 |
| VASP | r2scan+rvv10 | 600 | H24O12 | 7.701 | 18 | −189.29000 | −0.189 | 0.0077 |
| VASP | r2scan+rvv10 (spin) | 500 | H8O4 | 6.227 | 12 | −63.04217 |  | 0.1829 |
| VASP | r2scan+rvv10 | 600 | H8O4 | 6.065 | 12 | −63.09342 | 0.128 | 0.0228 |
| VASP | r2scan+rvv10 | 600 | H8O4 | 6.065 | 40 | −63.09322 | −0.156 | 0.0229 |
| VASP | r2scan+rvv10 (spin) | 500 | K4H36O20 | 9.516 | 6 | −341.14071 |  | 0.2480 |
| VASP | r2scan+rvv10 | 600 | K4H36O20 | 8.721 | 5 | −341.57195 | −0.006 | 0.0092 |
| VASP | r2scan+rvv10 | 600 | K4H36O20 | 8.721 | 20 | −341.57396 | −0.171 | 0.0108 |
| VASP | r2scan+rvv10 (spin) | 500 | K2Ru7O18 | 11.941 | 10 | −327.87799 |  | 1.1035 |
| VASP | r2scan+rvv10 (spin) | 600 | K2Ru7O18 | 11.774 | 19 | −328.24177 | 0.003 | 0.0096 |
| VASP | r2scan+rvv10 | 500 | K2Ru7O18 | 11.774 | 26 | −327.07480 |  | 0.9957 |
| VASP | r2scan+rvv10 (spin) | 500 | K2Ru7O18 | 11.774 | 26 | −328.14297 |  | 0.0239 |
| VASP | r2scan+rvv10 (spin) | 500 | K2Ru7O18 | 11.774 | 26 | −327.67301 |  | 0.6352 |
| VASP | r2scan+rvv10 (spin) | 500 | K2Ru7O18 | 11.774 | 26 | −328.14297 |  | 0.0256 |
| VASP | r2scan+rvv10 (spin) | 500 | K2Ru7O18 | 11.774 | 26 | −327.67303 |  | 0.6359 |
| VASP | r2scan+rvv10 (spin) | 500 | K2Ru7O18 | 11.774 | 26 | −328.14298 |  | 0.0244 |
| VASP | r2scan+rvv10 (spin) | 500 | K2Ru7O18 | 11.774 | 26 | −328.14298 |  | 0.0252 |
| VASP | r2scan+rvv10 (spin) | 500 | K2Ru7O18 | 11.774 | 26 | −327.65287 |  | 0.6490 |
| VASP | r2scan+rvv10 | 600 | K2Ru7O18 | 11.773 | 19 | −327.48418 | 0.049 | 0.0387 |
| VASP | r2scan+rvv10 (spin) | 600 | K2Ru7O18 | 11.774 | 86 | −328.24014 | 0.024 | 0.0141 |
| VASP | r2scan+rvv10 | 600 | K2Ru7O18 | 11.773 | 86 | −327.47305 | 0.000 | 0.0650 |
| VASP | r2scan+rvv10 (spin) | 500 | K2Ru2O8 | 16.404 | 8 | −127.03482 |  | 0.1251 |
| VASP | r2scan+rvv10 (spin) | 600 | K2Ru2O8 | 16.174 | 9 | −127.07695 | 0.004 | 0.0119 |
| VASP | r2scan+rvv10 | 500 | K2Ru2O8 | 16.174 | 14 | −126.78544 |  | 0.1192 |
| VASP | r2scan+rvv10 (spin) | 500 | K2Ru2O8 | 16.174 | 14 | −127.06001 |  | 0.0032 |
| VASP | r2scan+rvv10 (spin) | 500 | K2Ru2O8 | 16.174 | 14 | −127.06931 |  | 0.0750 |
| VASP | r2scan+rvv10 (spin) | 500 | K4Ru4O16 | 16.174 | 36 | −254.12873 |  | 0.0571 |
| VASP | r2scan+rvv10 (spin) | 500 | K2Ru2O8 | 16.174 | 24 | −127.06079 |  | 0.0029 |
| VASP | r2scan+rvv10 (spin) | 500 | K2Ru2O8 | 16.171 | 24 | −127.05315 |  | 0.5660 |
| VASP | r2scan+rvv10 (spin) | 500 | K2Ru2O8 | 16.174 | 14 | −127.05868 |  | 0.0031 |
| VASP | r2scan+rvv10 (spin) | 500 | K2Ru2O8 | 16.171 | 24 | −127.04022 |  | 0.5780 |
| VASP | r2scan+rvv10 (spin) | 500 | K2Ru2O8 | 16.171 | 24 | −127.06843 |  | 0.5458 |
| VASP | r2scan+rvv10 (spin) | 500 | K2Ru2O8 | 16.171 | 24 | −127.04421 |  | 0.5519 |
| VASP | r2scan+rvv10 (spin) | 600 | K2Ru2O8 | 16.190 | 14 | −127.09399 | 0.027 | 0.0192 |
| VASP | r2scan+rvv10 (spin) | 600 | K2Ru2O8 | 16.174 | 24 | −127.08835 | 0.026 | 0.0765 |
| VASP | r2scan+rvv10 (spin) | 600 | K2Ru2O8 | 16.190 | 40 | −127.09384 | 0.002 | 0.0199 |
| VASP | r2scan+rvv10 (spin) | 500 | K2Ru2O8 | 16.190 | 26 | −127.05558 |  | 0.0538 |
| VASP | r2scan+rvv10 (spin) | 500 | K2Ru2O8 | 16.190 | 26 | −127.07332 |  | 0.0164 |
| VASP | r2scan+rvv10 (spin) | 500 | K4Ru4O16 | 16.190 | 23 | −254.13424 |  | 0.0305 |
| VASP | r2scan+rvv10 (spin) | 500 | K2Ru2O8 | 16.190 | 32 | −127.05377 |  | 0.0521 |
| VASP | r2scan+rvv10 (spin) | 500 | K8H8Ru4O20 | 14.011 | 6 | −363.69833 |  | 0.6279 |
| VASP | r2scan+rvv10 (spin) | 600 | K8H8Ru4O20 | 13.581 | 5 | −363.95337 | 0.007 | 0.0280 |
| VASP | r2scan+rvv10 | 500 | K8H8Ru4O20 | 13.581 | 6 | −360.71422 |  | 0.5716 |
| VASP | r2scan+rvv10 (spin) | 500 | K8H8Ru4O20 | 13.581 | 6 | −363.83391 |  | 0.0877 |
| VASP | r2scan+rvv10 (spin) | 500 | K8H8Ru4O20 | 13.581 | 6 | −363.83339 |  | 0.0878 |
| VASP | r2scan+rvv10 (spin) | 500 | K8H8Ru4O20 | 13.581 | 6 | −363.83840 |  | 0.0878 |
| VASP | r2scan+rvv10 (spin) | 600 | K8H8Ru4O20 | 13.581 | 16 | −363.95615 | −0.060 | 0.0289 |
| VASP | r2scan+rvv10 (spin) | 500 | K2Ta1Nb1O6 | 12.782 | 12 | −156.63288 |  | 0.0736 |
| VASP | r2scan+rvv10 | 600 | K2Ta1Nb1O6 | 12.655 | 9 | −156.63969 | 0.014 | 0.0073 |
| VASP | r2scan+rvv10 | 600 | K2Ta1Nb1O6 | 12.655 | 30 | −156.66327 | 0.000 | 0.0042 |
| VASP | r2scan+rvv10 (spin) | 500 | K4Ta3Nb1O12 | 12.767 | 5 | −338.87024 |  | 0.0249 |
| VASP | r2scan+rvv10 | 600 | K4Ta3Nb1O12 | 12.642 | 4 | −338.79997 | 0.046 | 0.0093 |
| VASP | r2scan+rvv10 | 600 | K4Ta3Nb1O12 | 12.642 | 16 | −338.89680 | 0.005 | 0.0047 |
